# Powder patterns and thermal motion: Al3Co2Cu9B2P2Cl36, polymorph S2779

DFT here is VASP in r²SCAN+rVV10.

The nominal charges in Al3Co2Cu9B2P2Cl36 are Al +3, Co +3, Cu +1, B +3, P +3 and Cl -1.

Conventional cell of polymorph S2779 in DFT, without thermal expansion
| Space group | a (Å) | b | c | α (°) | β | γ |
| --- | --- | --- | --- | --- | --- | --- |
| P1 | 7.021 | 9.239 | 20.131 | 87.2 | 87.7 | 78.8 |

Its highest X-ray peaks from 2θ = 3.1° to 70°, simulated for a wavelength of 1.5406 Å and lines 0.12° wide, each given by the reflection that adds the most at its top, and how far the learned potential's own cell would shift that
| h k l | d (Å) | 2θ (°) | Peak's height (highest = 100) | Shift in 2θ (°) |
| --- | --- | --- | --- | --- |
| 0 0 1 | 20.097 | 4.39 | 100 | −0.11 |
| 0 0 2 | 10.049 | 8.79 | 9 | −0.22 |
| 1 1 3 | 4.629 | 19.16 | 13 | −0.30 |
| 1 1 −3 | 4.379 | 20.26 | 9 | −0.21 |
| 1 1 −4 | 3.769 | 23.58 | 9 | −0.32 |
| 1 1 −6 | 2.866 | 31.18 | 8 | −0.55 |

Mean square displacements in S2779 at 300 K, in the learned potential (Å²)
| B | Al | P | Cl | Co | Cu |
| --- | --- | --- | --- | --- | --- |
| 0.0605 | 0.0369 | 0.0453 | 0.0658 | 0.0305 | 0.0525 |

Limits and warnings
Texture, absorption, anomalous scattering and diffuse scattering are left out.
No thermal expansion could be calculated for S2779, so its cell is the static one, and a warm sample's lines would shift.
The neutron pattern is the nuclei's alone, with no magnetic lines.
Neutrons are strongly absorbed by natural B, and that absorption is left out.
With the force constants interpolated between the supercell's own wave vectors, S2779 has imaginary modes down to 0.29i THz, which are left out of any sum that meets them. At q = (1/8, 1/8, 3/8) in the conventional cell's reciprocal axes, interpolation gives 0.29i THz, and a supercell that holds that wave vector gives 0.22 THz. So that mode is an artefact of the interpolation.
In S2779 59% of the rms force at 300 K isn't harmonic, so its values at that temperature and above are rough.
For Cl in S2779 42% of the rms force isn't harmonic at 100 K, so that element's motion is rough from there.
No separate long-range electric term is added to the phonons, so the splitting of longitudinal from transverse optical modes is missing at Γ and rough near it.
Fluorescence from Co would raise the background at this wavelength (copper Kα₁).
